# A molecule's splitting by DFT for S1: Ba2AuF7

Its self-consistent runs, the preliminary ones and those for corrections included. Energies and band edges depend on the cutoff and k-points, and different programs and functionals share no zero. A gap that is reported also takes in k-points off these meshes
| Program | Functional | Cutoff (eV) | Cell | Å³/atom | k-points | Energy (eV) | Band edges on its mesh (eV) | Pressure (GPa) | Largest force (eV/Å) |
| --- | --- | --- | --- | --- | --- | --- | --- | --- | --- |
| Our DFT code | r2scan | 500 | Ba4Au2F14 | 16.204 | 13 | −61541.60147 | 4.6977 6.9524 | 1.057 | 0.0797 |
| Our DFT code | r2scan | 500 | Ba4Au2F14 | 16.663 | 13 | −61541.63752 | 4.3444 6.6874 | 0.005 | 0.0092 |
| Our DFT code | r2scan | 500 | Ba4Au2F14 | 16.663 | 39 | −61541.63755 | 4.3481 6.6820 | 0.005 | 0.0092 |
| Our DFT code | r2scan | 500 | Au2F14Ba4 | 44.967 | 4 | −61540.30828 | −3.6564 −0.7997 | 0.259 | 0.0169 |
| Our DFT code | r2scan | 500 | H2 | 975.000 | 1 | −31.89127 | −10.8019 0.0807 | 0.000 | 0.0089 |
| Our DFT code | r2scan | 500 | Au2F14Ba4H2 | 40.879 | 5 | −61568.71730 | −0.7962 −0.6686 | 1.590 | 7.3599 |
| Our DFT code | r2scan | 500 | Au2F14Ba4 | 44.967 | 4 | −61540.30828 | −3.6563 −0.7997 | 0.259 | 0.0169 |
| Our DFT code | r2scan | 500 | Au2F14Ba4H2 | 40.879 | 5 | −61570.32462 | −1.8296 −0.7819 | 0.704 | 3.5395 |
| Our DFT code | r2scan | 500 | Au2F14Ba4H2 | 40.879 | 5 | −61570.55540 | −2.4385 −1.1728 | 0.466 | 2.1150 |
| Our DFT code | r2scan | 500 | Au2F14Ba4H2 | 40.879 | 5 | −61570.60633 | −2.8252 −1.4473 | 0.416 | 1.1898 |
| Our DFT code | r2scan | 500 | Au2F14Ba4H2 | 40.879 | 5 | −61570.52845 | −2.9713 −1.4978 | 0.479 | 1.3375 |
| Our DFT code | r2scan | 500 | Au2F14Ba4H2 | 40.879 | 5 | −61570.61332 | −3.0667 −1.5122 | 0.338 | 1.5180 |
| Our DFT code | r2scan | 500 | Au2F14Ba4H2 | 40.879 | 5 | −61570.65010 | −3.1739 −1.7069 | 0.263 | 1.4142 |
| Our DFT code | r2scan | 500 | Au2F14Ba4H2 | 40.879 | 5 | −61570.74316 | −3.1622 −1.5980 | 0.218 | 0.9393 |
| Our DFT code | r2scan | 500 | Au2F14Ba4H2 | 40.879 | 5 | −61570.80331 | −3.1215 −1.4718 | 0.314 | 0.5429 |
| Our DFT code | r2scan | 500 | Au2F14Ba4H2 | 40.879 | 5 | −61570.87780 | −3.1146 −1.3491 | 0.455 | 0.4465 |
| Our DFT code | r2scan | 500 | Au2F14Ba4H2 | 40.879 | 5 | −61570.89719 | −2.9714 −1.4650 | 0.426 | 0.3360 |
| Our DFT code | r2scan | 500 | Au2F14Ba4H2 | 40.879 | 5 | −61570.92438 | −3.0621 −1.4073 | 0.402 | 0.3224 |
| Our DFT code | r2scan | 500 | Au2F14Ba4H2 | 40.879 | 5 | −61570.93525 | −3.0786 −1.4557 | 0.303 | 0.3208 |
| Our DFT code | r2scan | 500 | Au2F14Ba4H2 | 40.879 | 5 | −61570.93798 | −3.0516 −1.4877 | 0.281 | 0.3373 |
| Our DFT code | r2scan | 500 | Au2F14Ba4H2 | 40.879 | 5 | −61570.94647 | −3.0445 −1.4648 | 0.298 | 0.3444 |
| Our DFT code | r2scan | 500 | Au2F14Ba4H2 | 40.879 | 5 | −61570.95036 | −3.0774 −1.4537 | 0.275 | 0.3368 |
| Our DFT code | r2scan | 500 | Au2F14Ba4H2 | 40.879 | 5 | −61570.95724 | −3.0672 −1.4691 | 0.231 | 0.3369 |
| Our DFT code | r2scan | 500 | Au2F14Ba4H2 | 40.879 | 5 | −61570.96047 | −3.1080 −1.3991 | 0.255 | 0.3166 |
| Our DFT code | r2scan | 500 | Au2F14Ba4H2 | 40.879 | 5 | −61570.96160 | −3.0886 −1.4303 | 0.223 | 0.3244 |
| Our DFT code | r2scan | 500 | Au2F14Ba4H2 | 40.879 | 5 | −61571.04116 | −2.9835 −1.4561 | 0.098 | 1.2152 |
| Our DFT code | r2scan | 500 | Au2F14Ba4H2 | 40.879 | 5 | −61568.64782 | −0.5890 −0.4742 | 1.797 | 7.7133 |
| Our DFT code | r2scan | 500 | Au2F14Ba4H2 | 40.879 | 5 | −61568.65517 | −0.4006 −0.2940 | 1.998 | 7.6703 |
| Our DFT code | r2scan | 500 | Au2F14Ba4H2 | 40.879 | 5 | −61568.75863 | −0.3831 −0.2830 | 2.026 | 7.7848 |
| Our DFT code | r2scan | 500 | Au2F14Ba4H2 | 40.879 | 5 | −61572.21731 | −3.6115 −0.7546 | 0.255 | 0.0364 |
| Our DFT code | r2scan | 500 | Au2F14Ba4H2 | 40.879 | 5 | −61572.22166 | −3.6109 −0.7541 | 0.261 | 0.0802 |
| Our DFT code | r2scan | 500 | Au2F14Ba4H2 | 40.879 | 5 | −61572.22495 | −3.6107 −0.7538 | 0.263 | 0.0603 |
| Our DFT code | r2scan | 500 | Au2F14Ba4H2 | 40.879 | 5 | −61572.22410 | −3.6113 −0.7544 | 0.271 | 0.0569 |
| Our DFT code | r2scan | 500 | Au2F14Ba4H2 | 40.879 | 4 | −61572.22461 | −3.6034 −0.7580 | 0.277 | 0.0705 |
| Our DFT code | r2scan | 500 | Au2F14Ba4H2 | 40.879 | 5 | −61572.22943 | −3.6163 −0.7604 | 0.275 | 0.0508 |
| Our DFT code | r2scan | 500 | Au2F14Ba4H2 | 40.879 | 5 | −61572.21063 | −3.5932 −0.7360 | 0.264 | 0.1269 |
| Our DFT code | r2scan | 500 | Au2F14Ba4H2 | 40.879 | 5 | −61572.22463 | −3.6215 −0.7650 | 0.265 | 0.0584 |
| Our DFT code | r2scan | 500 | Au2F14Ba4H2 | 40.879 | 5 | −61573.60807 | −3.4799 −0.5522 | 0.149 | 0.3944 |
| Our DFT code | r2scan | 500 | Au2F14Ba4H2 | 40.879 | 11 | −61570.96171 | −3.0845 −1.4531 | 0.223 | 0.3244 |
| Our DFT code | r2scan | 500 | Au2F14Ba4 | 44.967 | 9 | −61540.30840 | −3.6525 −0.8653 | 0.260 | 0.0168 |
| Our DFT code | r2scan | 500 | Au2F14Ba4 | 44.967 | 5 | −61540.30814 | −3.6528 −0.8049 | 0.264 | 0.0160 |
| Our DFT code | r2scan | 500 | Au2F14Ba4H2 | 40.879 | 11 | −61573.60819 | −3.4752 −0.6173 | 0.149 | 0.3944 |
